# Tests for magnetic moments: Lu2Cr3I12F3

The nominal charges in Lu2Cr3I12F3 are Lu +3, Cr +3, I -1 and F -1.

Our DFT code, spin-polarised r²SCAN+U with U in eV of Cr 3.82, polymorph S13, seeded moments: free atoms (some lines and columns)
Crystal: 40 atoms, lattice volume = 1379.736 Å³
Starting moments: Σ|m| = 18 μB on 6 of 40 sites
SCF iter   1: F=-262674.918879 eV  dr2=2.37e3  M=22.000 μB ∫|m|=22.109 μB
SCF iter   2: F=-264693.415728 eV  dr2=1.92e2  M=18.000 μB ∫|m|=21.420 μB
SCF iter  10: F=-264833.669513 eV  dr2=7.59e-2  M=18.000 μB ∫|m|=28.338 μB
SCF iter  19: F=-264833.754918 eV  dr2=4.55e-6  M=18.000 μB ∫|m|=28.415 μB
SCF converged after 19 iterations
Magnetization: 18.0000 μB (326.0000 up, 308.0000 down)
Absolute magnetization: 28.4373 μB (∫|ρ↑−ρ↓|, with the PAW one-centre terms)
E sigma→0 (E₀):  -264833.754918 eV

Our DFT code, spin-polarised r²SCAN+U with U in eV of Cr 3.82, polymorph S13, seeded moments: nominal charges (some lines and columns)
Crystal: 40 atoms, lattice volume = 1379.736 Å³
Starting moments: Σ|m| = 17.1 μB on 6 of 40 sites
SCF iter   1: dr2=2.04e3  M=25.634 μB ∫|m|=25.682 μB
SCF iter   2: dr2=1.03e2  M=18.000 μB ∫|m|=19.910 μB
SCF iter  12: F=-264832.100174 eV  dr2=1.04e0  M=18.000 μB ∫|m|=24.272 μB
SCF iter  23: F=-264833.754921 eV  dr2=1.78e-6  M=18.000 μB ∫|m|=28.413 μB
SCF converged after 23 iterations
Magnetization: 18.0000 μB (326.0000 up, 308.0000 down)
Absolute magnetization: 28.4348 μB (∫|ρ↑−ρ↓|, with the PAW one-centre terms)
E sigma→0 (E₀):  -264833.754921 eV

Our DFT code, spin-polarised r²SCAN+U with U in eV of Cr 3.82, polymorph S13, seeded moments: last state (some lines and columns)
Crystal: 40 atoms, lattice volume = 1379.736 Å³
Starting moments: Σ|m| = 25.3 μB on 20 of 40 sites
SCF iter   1: dr2=1.81e3  M=27.318 μB ∫|m|=27.463 μB
SCF iter   2: dr2=3.43e2  M=15.116 μB ∫|m|=20.680 μB
SCF iter   9: dr2=3.98e-1  M=18.000 μB ∫|m|=28.608 μB
SCF iter  17: F=-264833.754904 eV  dr2=1.04e-5  M=18.000 μB ∫|m|=28.430 μB
SCF converged after 17 iterations
Magnetization: 18.0000 μB (326.0000 up, 308.0000 down)
Absolute magnetization: 28.4520 μB (∫|ρ↑−ρ↓|, with the PAW one-centre terms)
E sigma→0 (E₀):  -264833.754904 eV

Our DFT code, spin-polarised r²SCAN+U with U in eV of Cr 3.8, polymorph S15, seeded moments: free atoms (some lines and columns)
Crystal: 40 atoms, lattice volume = 1364.963 Å³
Starting moments: Σ|m| = 18 μB on 6 of 40 sites
SCF iter   1: F=-262685.661975 eV  dr2=2.35e3  M=21.956 μB ∫|m|=21.995 μB
SCF iter   2: F=-264767.099346 eV  dr2=1.13e2  M=18.000 μB ∫|m|=22.975 μB
SCF iter   8: F=-264833.849499 eV  dr2=1.04e-1  M=18.000 μB ∫|m|=28.287 μB
SCF iter  15: F=-264833.874928 eV  dr2=1.26e-5  M=18.000 μB ∫|m|=28.287 μB
SCF converged after 15 iterations
Magnetization: 18.0000 μB (326.0000 up, 308.0000 down)
Absolute magnetization: 28.3083 μB (∫|ρ↑−ρ↓|, with the PAW one-centre terms)
E sigma→0 (E₀):  -264833.874928 eV

Our DFT code, spin-polarised r²SCAN+U with U in eV of Cr 3.8, polymorph S15, seeded moments: nominal charges (some lines and columns)
Crystal: 40 atoms, lattice volume = 1364.963 Å³
Starting moments: Σ|m| = 17.1 μB on 6 of 40 sites
SCF iter   1: dr2=1.98e3  M=25.868 μB ∫|m|=25.878 μB
SCF iter   2: dr2=9.62e1  M=18.000 μB ∫|m|=19.667 μB
SCF iter  10: F=-264832.558499 eV  dr2=4.70e-2  M=18.000 μB ∫|m|=22.928 μB
SCF iter  19: F=-264833.874923 eV  dr2=2.66e-5  M=18.000 μB ∫|m|=28.288 μB
SCF converged after 19 iterations
Magnetization: 18.0000 μB (326.0000 up, 308.0000 down)
Absolute magnetization: 28.3091 μB (∫|ρ↑−ρ↓|, with the PAW one-centre terms)
E sigma→0 (E₀):  -264833.874923 eV

Our DFT code, spin-polarised r²SCAN+U with U in eV of Cr 3.8, polymorph S15, seeded moments: last state (some lines and columns)
Crystal: 40 atoms, lattice volume = 1364.963 Å³
Starting moments: Σ|m| = 25.21 μB on 20 of 40 sites
SCF iter   1: dr2=1.58e3  M=29.115 μB ∫|m|=29.236 μB
SCF iter   2: dr2=6.00e1  M=18.000 μB ∫|m|=26.775 μB
SCF iter   9: dr2=3.12e-2  M=18.000 μB ∫|m|=28.410 μB
SCF iter  16: F=-264833.874928 eV  dr2=2.27e-5  M=18.000 μB ∫|m|=28.287 μB
SCF converged after 16 iterations
Magnetization: 18.0000 μB (326.0000 up, 308.0000 down)
Absolute magnetization: 28.3079 μB (∫|ρ↑−ρ↓|, with the PAW one-centre terms)
E sigma→0 (E₀):  -264833.874928 eV

Our DFT code, spin-polarised r²SCAN+U with U in eV of Cr 3.8, polymorph S2, seeded moments: free atoms (some lines and columns)
Crystal: 40 atoms, lattice volume = 1382.554 Å³
Starting moments: Σ|m| = 18 μB on 6 of 40 sites
SCF iter   1: F=-263081.745602 eV  dr2=1.92e3  M=21.392 μB ∫|m|=21.980 μB
SCF iter   2: F=-264704.363927 eV  dr2=1.75e2  M=18.000 μB ∫|m|=21.274 μB
SCF iter   9: F=-264833.993510 eV  dr2=3.75e-2  M=18.000 μB ∫|m|=28.225 μB
SCF iter  17: F=-264834.038627 eV  dr2=1.05e-6  M=18.000 μB ∫|m|=28.299 μB
SCF converged after 17 iterations
Magnetization: 18.0000 μB (326.0000 up, 308.0000 down)
Absolute magnetization: 28.3205 μB (∫|ρ↑−ρ↓|, with the PAW one-centre terms)
E sigma→0 (E₀):  -264834.038627 eV

Our DFT code, spin-polarised r²SCAN+U with U in eV of Cr 3.8, polymorph S2, seeded moments: nominal charges (some lines and columns)
Crystal: 40 atoms, lattice volume = 1382.554 Å³
Starting moments: Σ|m| = 17.1 μB on 6 of 40 sites
SCF iter   1: dr2=1.28e3  M=26.384 μB ∫|m|=26.640 μB
SCF iter   2: dr2=7.18e1  M=18.000 μB ∫|m|=20.110 μB
SCF iter  10: F=-264832.613425 eV  dr2=7.94e-2  M=18.000 μB ∫|m|=22.921 μB
SCF iter  19: F=-264834.038620 eV  dr2=2.61e-5  M=18.000 μB ∫|m|=28.293 μB
SCF converged after 19 iterations
Magnetization: 18.0000 μB (326.0000 up, 308.0000 down)
Absolute magnetization: 28.3141 μB (∫|ρ↑−ρ↓|, with the PAW one-centre terms)
E sigma→0 (E₀):  -264834.038620 eV

Our DFT code, spin-polarised r²SCAN+U with U in eV of Cr 3.8, polymorph S2, seeded moments: last state (some lines and columns)
Crystal: 40 atoms, lattice volume = 1382.554 Å³
Starting moments: Σ|m| = 25.16 μB on 20 of 40 sites
SCF iter   1: dr2=1.00e3  M=29.959 μB ∫|m|=29.960 μB
SCF iter   2: dr2=6.87e1  M=18.000 μB ∫|m|=23.786 μB
SCF iter   8: dr2=2.70e-2  M=18.000 μB ∫|m|=28.501 μB
SCF iter  15: F=-264834.038622 eV  dr2=9.96e-6  M=18.000 μB ∫|m|=28.296 μB
SCF converged after 15 iterations
Magnetization: 18.0000 μB (326.0000 up, 308.0000 down)
Absolute magnetization: 28.3171 μB (∫|ρ↑−ρ↓|, with the PAW one-centre terms)
E sigma→0 (E₀):  -264834.038622 eV

Our DFT code, spin-polarised r²SCAN+U with U in eV of Cr 3.82, polymorph S3, seeded moments: free atoms (some lines and columns)
Crystal: 40 atoms, lattice volume = 1404.984 Å³
Starting moments: Σ|m| = 18 μB on 6 of 40 sites
SCF iter   1: F=-263279.676375 eV  dr2=1.71e3  M=22.565 μB ∫|m|=23.476 μB
SCF iter   2: F=-264705.228049 eV  dr2=1.71e2  M=18.000 μB ∫|m|=21.590 μB
SCF iter   9: F=-264833.843104 eV  dr2=1.00e-1  M=18.000 μB ∫|m|=28.373 μB
SCF iter  17: F=-264833.872915 eV  dr2=1.08e-5  M=18.000 μB ∫|m|=28.414 μB
SCF converged after 17 iterations
Magnetization: 18.0000 μB (326.0000 up, 308.0000 down)
Absolute magnetization: 28.4366 μB (∫|ρ↑−ρ↓|, with the PAW one-centre terms)
E sigma→0 (E₀):  -264833.872915 eV

Our DFT code, spin-polarised r²SCAN+U with U in eV of Cr 3.82, polymorph S3, seeded moments: nominal charges (some lines and columns)
Crystal: 40 atoms, lattice volume = 1404.984 Å³
Starting moments: Σ|m| = 17.1 μB on 6 of 40 sites
SCF iter   1: dr2=1.04e3  M=28.613 μB ∫|m|=28.782 μB
SCF iter   2: dr2=5.51e1  M=18.000 μB ∫|m|=20.738 μB
SCF iter  10: F=-264832.438450 eV  dr2=1.75e-2  M=18.000 μB ∫|m|=23.140 μB
SCF iter  19: F=-264833.872910 eV  dr2=2.44e-5  M=18.000 μB ∫|m|=28.412 μB
SCF converged after 19 iterations
Magnetization: 18.0000 μB (326.0000 up, 308.0000 down)
Absolute magnetization: 28.4339 μB (∫|ρ↑−ρ↓|, with the PAW one-centre terms)
E sigma→0 (E₀):  -264833.872910 eV

Our DFT code, spin-polarised r²SCAN+U with U in eV of Cr 3.82, polymorph S3, seeded moments: last state (some lines and columns)
Crystal: 40 atoms, lattice volume = 1404.984 Å³
Starting moments: Σ|m| = 25.28 μB on 20 of 40 sites
SCF iter   1: dr2=9.73e2  M=30.000 μB ∫|m|=30.001 μB
SCF iter   2: dr2=6.79e1  M=18.000 μB ∫|m|=23.910 μB
SCF iter   9: dr2=6.84e-3  M=18.000 μB ∫|m|=28.522 μB
SCF iter  16: F=-264833.872915 eV  dr2=9.44e-6  M=18.000 μB ∫|m|=28.413 μB
SCF converged after 16 iterations
Magnetization: 18.0000 μB (326.0000 up, 308.0000 down)
Absolute magnetization: 28.4354 μB (∫|ρ↑−ρ↓|, with the PAW one-centre terms)
E sigma→0 (E₀):  -264833.872915 eV

Our DFT code, spin-polarised r²SCAN+U with U in eV of Cr 3.81, polymorph S4, seeded moments: free atoms (some lines and columns)
Crystal: 40 atoms, lattice volume = 1390.398 Å³
Starting moments: Σ|m| = 18 μB on 6 of 40 sites
SCF iter   1: F=-262377.081625 eV  dr2=2.67e3  M=19.492 μB ∫|m|=19.562 μB
SCF iter   2: F=-264689.856729 eV  dr2=2.01e2  M=18.000 μB ∫|m|=20.658 μB
SCF iter  10: F=-264833.690452 eV  dr2=9.18e-2  M=18.000 μB ∫|m|=27.943 μB
SCF iter  18: F=-264833.796694 eV  dr2=1.30e-5  M=18.000 μB ∫|m|=28.362 μB
SCF converged after 18 iterations
Magnetization: 18.0000 μB (326.0000 up, 308.0000 down)
Absolute magnetization: 28.3845 μB (∫|ρ↑−ρ↓|, with the PAW one-centre terms)
E sigma→0 (E₀):  -264833.796694 eV

Our DFT code, spin-polarised r²SCAN+U with U in eV of Cr 3.81, polymorph S4, seeded moments: nominal charges (some lines and columns)
Crystal: 40 atoms, lattice volume = 1390.398 Å³
Starting moments: Σ|m| = 17.1 μB on 6 of 40 sites
SCF iter   1: dr2=2.08e3  M=22.910 μB ∫|m|=23.354 μB
SCF iter   2: dr2=1.19e2  M=18.000 μB ∫|m|=19.659 μB
SCF iter  12: F=-264832.853403 eV  dr2=3.29e-1  M=18.000 μB ∫|m|=24.438 μB
SCF iter  23: F=-264833.796704 eV  dr2=6.37e-6  M=18.000 μB ∫|m|=28.356 μB
SCF converged after 23 iterations
Magnetization: 18.0000 μB (326.0000 up, 308.0000 down)
Absolute magnetization: 28.3788 μB (∫|ρ↑−ρ↓|, with the PAW one-centre terms)
E sigma→0 (E₀):  -264833.796704 eV

Our DFT code, spin-polarised r²SCAN+U with U in eV of Cr 3.81, polymorph S4, seeded moments: last state (some lines and columns)
Crystal: 40 atoms, lattice volume = 1390.398 Å³
Starting moments: Σ|m| = 25.29 μB on 20 of 40 sites
SCF iter   1: dr2=1.65e3  M=25.998 μB ∫|m|=26.286 μB
SCF iter   2: dr2=7.80e1  M=18.000 μB ∫|m|=25.839 μB
SCF iter   9: dr2=4.42e-2  M=18.000 μB ∫|m|=28.539 μB
SCF iter  16: F=-264833.796703 eV  dr2=1.83e-5  M=18.000 μB ∫|m|=28.365 μB
SCF converged after 16 iterations
Magnetization: 18.0000 μB (326.0000 up, 308.0000 down)
Absolute magnetization: 28.3877 μB (∫|ρ↑−ρ↓|, with the PAW one-centre terms)
E sigma→0 (E₀):  -264833.796703 eV

Our DFT code, spin-polarised r²SCAN+U with U in eV of Cr 3.79, polymorph S5, seeded moments: free atoms (some lines and columns)
Crystal: 40 atoms, lattice volume = 1389.339 Å³
Starting moments: Σ|m| = 18 μB on 6 of 40 sites
SCF iter   1: F=-262581.679462 eV  dr2=2.45e3  M=19.965 μB ∫|m|=20.309 μB
SCF iter   2: F=-264703.337532 eV  dr2=1.85e2  M=18.000 μB ∫|m|=21.150 μB
SCF iter   9: F=-264833.913261 eV  dr2=1.12e-1  M=18.000 μB ∫|m|=28.274 μB
SCF iter  17: F=-264833.948437 eV  dr2=1.24e-5  M=18.000 μB ∫|m|=28.286 μB
SCF converged after 17 iterations
Magnetization: 18.0000 μB (326.0000 up, 308.0000 down)
Absolute magnetization: 28.3074 μB (∫|ρ↑−ρ↓|, with the PAW one-centre terms)
E sigma→0 (E₀):  -264833.948437 eV

Our DFT code, spin-polarised r²SCAN+U with U in eV of Cr 3.79, polymorph S5, seeded moments: nominal charges (some lines and columns)
Crystal: 40 atoms, lattice volume = 1389.339 Å³
Starting moments: Σ|m| = 17.1 μB on 6 of 40 sites
SCF iter   1: dr2=1.74e3  M=24.680 μB ∫|m|=24.998 μB
SCF iter   2: dr2=9.83e1  M=18.000 μB ∫|m|=19.706 μB
SCF iter  12: F=-264832.803495 eV  dr2=5.41e-1  M=18.000 μB ∫|m|=24.329 μB
SCF iter  23: F=-264833.948441 eV  dr2=2.55e-6  M=18.000 μB ∫|m|=28.284 μB
SCF converged after 23 iterations
Magnetization: 18.0000 μB (326.0000 up, 308.0000 down)
Absolute magnetization: 28.3055 μB (∫|ρ↑−ρ↓|, with the PAW one-centre terms)
E sigma→0 (E₀):  -264833.948441 eV

Our DFT code, spin-polarised r²SCAN+U with U in eV of Cr 3.79, polymorph S5, seeded moments: last state (some lines and columns)
Crystal: 40 atoms, lattice volume = 1389.339 Å³
Starting moments: Σ|m| = 25.18 μB on 20 of 40 sites
SCF iter   1: dr2=1.35e3  M=27.990 μB ∫|m|=28.106 μB
SCF iter   2: dr2=6.04e1  M=18.000 μB ∫|m|=26.399 μB
SCF iter   9: dr2=3.96e-2  M=18.000 μB ∫|m|=28.429 μB
SCF iter  16: F=-264833.948436 eV  dr2=2.07e-5  M=18.000 μB ∫|m|=28.285 μB
SCF converged after 16 iterations
Magnetization: 18.0000 μB (326.0000 up, 308.0000 down)
Absolute magnetization: 28.3058 μB (∫|ρ↑−ρ↓|, with the PAW one-centre terms)
E sigma→0 (E₀):  -264833.948436 eV

Our DFT code, spin-polarised r²SCAN+U with U in eV of Cr 3.8, polymorph S6, seeded moments: free atoms (some lines and columns)
Crystal: 40 atoms, lattice volume = 1396.443 Å³
Starting moments: Σ|m| = 18 μB on 6 of 40 sites
SCF iter   1: F=-261617.226423 eV  dr2=3.47e3  M=15.455 μB ∫|m|=15.679 μB
SCF iter   2: F=-264729.380666 eV  dr2=1.70e2  M=18.000 μB ∫|m|=21.437 μB
SCF iter   8: F=-264833.936421 eV  dr2=1.08e-1  M=18.000 μB ∫|m|=28.243 μB
SCF iter  15: F=-264833.963330 eV  dr2=1.52e-5  M=18.000 μB ∫|m|=28.277 μB
SCF converged after 15 iterations
Magnetization: 18.0000 μB (326.0000 up, 308.0000 down)
Absolute magnetization: 28.2981 μB (∫|ρ↑−ρ↓|, with the PAW one-centre terms)
E sigma→0 (E₀):  -264833.963330 eV

Our DFT code, spin-polarised r²SCAN+U with U in eV of Cr 3.8, polymorph S6, seeded moments: nominal charges (some lines and columns)
Crystal: 40 atoms, lattice volume = 1396.443 Å³
Starting moments: Σ|m| = 17.1 μB on 6 of 40 sites
SCF iter   1: dr2=2.86e3  M=19.408 μB ∫|m|=19.593 μB
SCF iter   2: dr2=1.58e2  M=18.000 μB ∫|m|=19.113 μB
SCF iter  10: F=-264832.793432 eV  dr2=8.90e-1  M=18.000 μB ∫|m|=23.526 μB
SCF iter  18: F=-264833.963320 eV  dr2=1.56e-5  M=18.000 μB ∫|m|=28.260 μB
SCF converged after 18 iterations
Magnetization: 18.0000 μB (326.0000 up, 308.0000 down)
Absolute magnetization: 28.2812 μB (∫|ρ↑−ρ↓|, with the PAW one-centre terms)
E sigma→0 (E₀):  -264833.963320 eV

Our DFT code, spin-polarised r²SCAN+U with U in eV of Cr 3.8, polymorph S6, seeded moments: last state (some lines and columns)
Crystal: 40 atoms, lattice volume = 1396.443 Å³
Starting moments: Σ|m| = 25.15 μB on 20 of 40 sites
SCF iter   1: dr2=2.42e3  M=22.280 μB ∫|m|=22.871 μB
SCF iter   2: dr2=1.27e2  M=18.490 μB ∫|m|=24.237 μB
SCF iter   9: dr2=5.30e-2  M=18.000 μB ∫|m|=28.418 μB
SCF iter  16: F=-264833.963330 eV  dr2=1.39e-5  M=18.000 μB ∫|m|=28.276 μB
SCF converged after 16 iterations
Magnetization: 18.0000 μB (326.0000 up, 308.0000 down)
Absolute magnetization: 28.2971 μB (∫|ρ↑−ρ↓|, with the PAW one-centre terms)
E sigma→0 (E₀):  -264833.963330 eV

Our DFT code, spin-polarised r²SCAN+U with U in eV of Cr 3.82, polymorph S7, seeded moments: free atoms (some lines and columns)
Crystal: 40 atoms, lattice volume = 1382.856 Å³
Starting moments: Σ|m| = 18 μB on 6 of 40 sites
SCF iter   1: F=-262810.735031 eV  dr2=2.21e3  M=21.479 μB ∫|m|=21.708 μB
SCF iter   2: F=-264747.615013 eV  dr2=1.32e2  M=18.000 μB ∫|m|=22.306 μB
SCF iter   9: F=-264833.647428 eV  dr2=4.28e-2  M=18.000 μB ∫|m|=28.341 μB
SCF iter  16: F=-264833.662023 eV  dr2=1.16e-5  M=18.000 μB ∫|m|=28.331 μB
SCF converged after 16 iterations
Magnetization: 18.0000 μB (326.0000 up, 308.0000 down)
Absolute magnetization: 28.3529 μB (∫|ρ↑−ρ↓|, with the PAW one-centre terms)
E sigma→0 (E₀):  -264833.662023 eV

Our DFT code, spin-polarised r²SCAN+U with U in eV of Cr 3.82, polymorph S7, seeded moments: nominal charges (some lines and columns)
Crystal: 40 atoms, lattice volume = 1382.856 Å³
Starting moments: Σ|m| = 17.1 μB on 6 of 40 sites
SCF iter   1: dr2=1.53e3  M=25.999 μB ∫|m|=26.346 μB
SCF iter   2: dr2=3.68e2  M=14.966 μB ∫|m|=16.182 μB
SCF iter  12: F=-264833.042961 eV  dr2=4.41e-1  M=18.000 μB ∫|m|=24.723 μB
SCF iter  23: F=-264833.662024 eV  dr2=9.00e-6  M=18.000 μB ∫|m|=28.327 μB
SCF converged after 23 iterations
Magnetization: 18.0000 μB (326.0000 up, 308.0000 down)
Absolute magnetization: 28.3493 μB (∫|ρ↑−ρ↓|, with the PAW one-centre terms)
E sigma→0 (E₀):  -264833.662024 eV

Our DFT code, spin-polarised r²SCAN+U with U in eV of Cr 3.82, polymorph S7, seeded moments: last state (some lines and columns)
Crystal: 40 atoms, lattice volume = 1382.856 Å³
Starting moments: Σ|m| = 25.22 μB on 20 of 40 sites
SCF iter   1: dr2=1.21e3  M=28.493 μB ∫|m|=29.860 μB
SCF iter   2: dr2=5.33e1  M=18.000 μB ∫|m|=27.098 μB
SCF iter   9: dr2=2.72e-2  M=18.000 μB ∫|m|=28.389 μB
SCF iter  16: F=-264833.662022 eV  dr2=2.89e-5  M=18.000 μB ∫|m|=28.329 μB
SCF converged after 16 iterations
Magnetization: 18.0000 μB (326.0000 up, 308.0000 down)
Absolute magnetization: 28.3517 μB (∫|ρ↑−ρ↓|, with the PAW one-centre terms)
E sigma→0 (E₀):  -264833.662022 eV

Our DFT code, spin-polarised r²SCAN+U with U in eV of Cr 3.8, polymorph S8, seeded moments: free atoms (some lines and columns)
Crystal: 40 atoms, lattice volume = 1387.934 Å³
Starting moments: Σ|m| = 18 μB on 6 of 40 sites
SCF iter   1: F=-262053.732759 eV  dr2=3.00e3  M=15.988 μB ∫|m|=16.427 μB
SCF iter   2: F=-264745.274577 eV  dr2=1.47e2  M=18.000 μB ∫|m|=21.751 μB
SCF iter   8: F=-264833.929131 eV  dr2=8.73e-2  M=18.000 μB ∫|m|=28.251 μB
SCF iter  15: F=-264833.952304 eV  dr2=1.20e-5  M=18.000 μB ∫|m|=28.274 μB
SCF converged after 15 iterations
Magnetization: 18.0000 μB (326.0000 up, 308.0000 down)
Absolute magnetization: 28.2949 μB (∫|ρ↑−ρ↓|, with the PAW one-centre terms)
E sigma→0 (E₀):  -264833.952304 eV

Our DFT code, spin-polarised r²SCAN+U with U in eV of Cr 3.8, polymorph S8, seeded moments: nominal charges (some lines and columns)
Crystal: 40 atoms, lattice volume = 1387.934 Å³
Starting moments: Σ|m| = 17.1 μB on 6 of 40 sites
SCF iter   1: dr2=2.16e3  M=21.410 μB ∫|m|=21.965 μB
SCF iter   2: dr2=1.25e2  M=18.000 μB ∫|m|=19.352 μB
SCF iter  10: F=-264832.890248 eV  dr2=8.00e-1  M=18.000 μB ∫|m|=23.758 μB
SCF iter  18: F=-264833.952292 eV  dr2=1.37e-5  M=18.000 μB ∫|m|=28.256 μB
SCF converged after 18 iterations
Magnetization: 18.0000 μB (326.0000 up, 308.0000 down)
Absolute magnetization: 28.2772 μB (∫|ρ↑−ρ↓|, with the PAW one-centre terms)
E sigma→0 (E₀):  -264833.952292 eV

Our DFT code, spin-polarised r²SCAN+U with U in eV of Cr 3.8, polymorph S8, seeded moments: last state (some lines and columns)
Crystal: 40 atoms, lattice volume = 1387.934 Å³
Starting moments: Σ|m| = 25.21 μB on 20 of 40 sites
SCF iter   1: dr2=1.95e3  M=23.069 μB ∫|m|=24.047 μB
SCF iter   2: dr2=1.08e2  M=18.048 μB ∫|m|=25.165 μB
SCF iter  10: F=-264833.941971 eV  dr2=1.28e-2  M=18.000 μB ∫|m|=28.290 μB
SCF iter  18: F=-264833.952282 eV  dr2=1.06e-5  M=18.000 μB ∫|m|=28.296 μB
SCF converged after 18 iterations
Magnetization: 18.0000 μB (326.0000 up, 308.0000 down)
Absolute magnetization: 28.3173 μB (∫|ρ↑−ρ↓|, with the PAW one-centre terms)
E sigma→0 (E₀):  -264833.952282 eV
